# Phonons of F1-1 in DFT: SrLi2ThO4

Calculated with VASP (r²SCAN+rVV10) and phonopy.

## The displacements

| Run | Atom | Displacement (Å) | Energy above the undisplaced cell (meV) | Restoring force over displacement (eV/Å²) | Electronic steps |
| --- | --- | --- | --- | --- | --- |
| 1 | Li 1 | −0.0131 0.0097 0.0116 | 2.21 | 5.591 | 15 |
| 2 | Li 1 | −0.0125 0.0111 −0.0110 | 2.20 | 5.617 | 14 |
| 3 | Li 1 | −0.0058 −0.0191 −0.0002 | 1.66 | 2.604 | 14 |
| 4 | Li 13 | −0.0131 0.0097 0.0116 | 1.87 | 5.777 | 14 |
| 5 | Li 13 | −0.0125 0.0111 −0.0110 | 2.33 | 6.489 | 14 |
| 6 | Li 13 | −0.0058 −0.0191 −0.0002 | 1.80 | 4.172 | 14 |
| 7 | O 25 | −0.0131 0.0097 0.0116 | 3.02 | 9.013 | 14 |
| 8 | O 25 | −0.0125 0.0111 −0.0110 | 2.29 | 6.400 | 14 |
| 9 | O 25 | −0.0058 −0.0191 −0.0002 | 2.73 | 9.750 | 14 |
| 10 | O 31 | −0.0131 0.0097 0.0116 | 2.67 | 8.811 | 14 |
| 11 | O 31 | −0.0125 0.0111 −0.0110 | 2.61 | 8.409 | 14 |
| 12 | O 31 | −0.0058 −0.0191 −0.0002 | 2.62 | 8.688 | 14 |
| 13 | O 37 | −0.0131 0.0097 0.0116 | 2.36 | 7.044 | 12 |
| 14 | O 37 | −0.0125 0.0111 −0.0110 | 2.91 | 9.187 | 14 |
| 15 | O 37 | −0.0058 −0.0191 −0.0002 | 2.32 | 6.223 | 14 |
| 16 | O 43 | −0.0131 0.0097 0.0116 | 2.80 | 9.751 | 14 |
| 17 | O 43 | −0.0125 0.0111 −0.0110 | 2.20 | 7.055 | 14 |
| 18 | O 43 | −0.0058 −0.0191 −0.0002 | 2.78 | 7.810 | 14 |
| 19 | Sr 73 | −0.0131 0.0097 0.0116 | 2.70 | 8.984 | 14 |
| 20 | Sr 73 | −0.0125 0.0111 −0.0110 | 2.88 | 8.352 | 14 |
| 21 | Sr 73 | −0.0058 −0.0191 −0.0002 | 2.23 | 6.494 | 15 |
| 22 | Th 85 | −0.0131 0.0097 0.0116 | 4.87 | 18.477 | 14 |
| 23 | Th 85 | −0.0125 0.0111 −0.0110 | 5.24 | 21.398 | 14 |
| 24 | Th 85 | −0.0058 −0.0191 −0.0002 | 5.23 | 21.038 | 14 |
| 25 | Li 1 | 0.0131 −0.0097 −0.0116 | 2.37 | 7.073 | 14 |
| 26 | Li 1 | 0.0125 −0.0111 0.0110 | 1.49 | 3.234 | 14 |
| 27 | Li 1 | 0.0058 0.0191 0.0002 | 1.68 | 4.212 | 15 |
| 28 | Li 13 | 0.0131 −0.0097 −0.0116 | 1.90 | 4.846 | 14 |
| 29 | Li 13 | 0.0125 −0.0111 0.0110 | 2.15 | 6.887 | 14 |
| 30 | Li 13 | 0.0058 0.0191 0.0002 | 1.57 | 3.083 | 14 |
| 31 | O 25 | 0.0131 −0.0097 −0.0116 | 2.53 | 8.911 | 14 |
| 32 | O 25 | 0.0125 −0.0111 0.0110 | 2.25 | 6.478 | 14 |
| 33 | O 25 | 0.0058 0.0191 0.0002 | 3.18 | 9.932 | 14 |
| 34 | O 31 | 0.0131 −0.0097 −0.0116 | 2.76 | 8.544 | 14 |
| 35 | O 31 | 0.0125 −0.0111 0.0110 | 2.80 | 8.787 | 14 |
| 36 | O 31 | 0.0058 0.0191 0.0002 | 2.82 | 8.765 | 14 |
| 37 | O 37 | 0.0131 −0.0097 −0.0116 | 2.40 | 7.071 | 14 |
| 38 | O 37 | 0.0125 −0.0111 0.0110 | 2.80 | 9.535 | 14 |
| 39 | O 37 | 0.0058 0.0191 0.0002 | 2.12 | 6.205 | 14 |
| 40 | O 43 | 0.0131 −0.0097 −0.0116 | 3.09 | 9.863 | 14 |
| 41 | O 43 | 0.0125 −0.0111 0.0110 | 2.55 | 6.994 | 14 |
| 42 | O 43 | 0.0058 0.0191 0.0002 | 2.23 | 7.379 | 14 |
| 43 | Sr 73 | 0.0131 −0.0097 −0.0116 | 2.88 | 9.078 | 14 |
| 44 | Sr 73 | 0.0125 −0.0111 0.0110 | 2.42 | 8.258 | 14 |
| 45 | Sr 73 | 0.0058 0.0191 0.0002 | 2.33 | 6.508 | 12 |
| 46 | Th 85 | 0.0131 −0.0097 −0.0116 | 4.48 | 18.428 | 14 |
| 47 | Th 85 | 0.0125 −0.0111 0.0110 | 5.27 | 21.337 | 14 |
| 48 | Th 85 | 0.0058 0.0191 0.0002 | 5.14 | 20.926 | 14 |

## The run that the report quotes

```
DAV:   8    -0.178320159959E+04    0.40604E-03   -0.93526E-04  1384   0.867E-02    0.302E-01
DAV:   9    -0.178320163663E+04   -0.37037E-04   -0.29648E-03  1256   0.139E-01    0.616E-01
DAV:  10    -0.178320144993E+04    0.18670E-03   -0.85912E-04  1232   0.832E-02    0.201E-01
DAV:  11    -0.178320144499E+04    0.49392E-05   -0.13422E-04  1288   0.285E-02    0.312E-02
DAV:  12    -0.178320144000E+04    0.49892E-05   -0.69111E-06   744   0.962E-03    0.320E-02
DAV:  13    -0.178320143522E+04    0.47815E-05   -0.87088E-06   816   0.767E-03    0.720E-03
DAV:  14    -0.178320143471E+04    0.51360E-06   -0.15220E-06   600   0.598E-03
   1 F= -.17832014E+04 E0= -.17832014E+04  d E =-.222732E-17
```

```
  FREE ENERGIE OF THE ION-ELECTRON SYSTEM (eV)
  ---------------------------------------------------
  free  energy   TOTEN  =     -1783.20143471 eV

  energy  without entropy=    -1783.20143471  energy(sigma->0) =    -1783.20143471
 POSITION                                       TOTAL-FORCE (eV/Angst)
 -----------------------------------------------------------------------------------
    -13.93207      0.36632      2.22222         0.017568      0.002191      0.004571
     -8.12341      0.36689      2.23815         0.013514      0.002395      0.005484
     -9.26535      6.56570     -3.88980         0.009257     -0.006701      0.004797
     -8.08269      0.84765     -3.95150        -0.003422      0.001680     -0.018357
     -9.30607      6.08495      2.29985         0.013022     -0.000416     -0.001016
     -6.94076     -5.35116      2.17645         0.018382      0.002632      0.000674
     -9.30255     -0.36861     -2.28594        -0.013763      0.002973     -0.004781
     -3.49390     -0.36804     -2.27001        -0.016635     -0.005053     -0.003148
     -8.16062     -6.56742      3.84201        -0.012965     -0.002642     -0.002229
    -10.48521      5.34944     -2.22424        -0.016594     -0.003684     -0.002581
     -8.11990     -6.08666     -2.34764        -0.014019     -0.001564     -0.001668
     -9.34327     -0.84937      3.90371        -0.016934      0.009174      0.021520
    -14.33369      3.97667      0.92190        -0.001674      0.008967      0.010805
     -8.52503      3.97725      0.93783        -0.000683     -0.005393      0.013964
     -6.15973     -7.45886      0.81443        -0.025632      0.009101      0.018735
     -8.48431      4.45800     -5.25182        -0.003098     -0.014842      0.013821
    -13.15104     -1.74138      0.86020         0.000580     -0.004270      0.014438
     -7.34238     -1.74080      0.87613         0.001240     -0.004572      0.015240
     -8.90094     -3.97897     -0.98562         0.001261      0.004523     -0.012983
     -3.09228     -3.97839     -0.96969         0.004567     -0.023751      0.005040
    -11.26624      7.45714     -0.86222        -0.003052      0.002988     -0.013873
    -10.08359      1.73909     -0.92392         0.000627      0.004774     -0.016442
     -4.27493      1.73966     -0.90799        -0.004148      0.003975     -0.015336
     -8.94166     -4.45972      5.20403         0.016186     -0.008704     -0.021980
    -12.71668      2.80167      1.30668        -0.004644     -0.013920     -0.011715
     -6.90803      2.80225      1.32261         0.000060     -0.005792     -0.010914
     -4.54272     -8.63386      1.19921        -0.030770     -0.055915      0.002350
     -6.86731      3.28300     -4.86705         0.011006      0.007808     -0.006204
    -11.53403     -2.91638      1.24498        -0.002602     -0.011925     -0.007378
     -5.72537     -2.91581      1.26091        -0.006496     -0.004379     -0.012793
    -11.11099      0.10738     -1.46148        -0.009622     -0.011594     -0.000931
     -5.30234      0.10795     -1.44555        -0.002672     -0.003001     -0.002059
     -9.96906     -6.09143      4.66648        -0.014521      0.011054      0.000092
    -12.29364      5.82543     -1.39978         0.004903     -0.007663     -0.005923
     -9.92834     -5.61067     -1.52318        -0.005311     -0.003743     -0.004628
     -4.11968     -5.61010     -1.50725        -0.021258     -0.047253      0.003683
     -7.41637     -4.12767     -2.30397        -0.003940      0.002879     -0.003426
     -8.63974      1.10963      3.94738         0.010287      0.011480     -0.010752
     -9.78167      7.30844     -2.18057         0.010626      0.008176     -0.001279
     -8.59902      1.59038     -2.24227         0.011402      0.002716      0.016069
     -2.79036      1.59096     -2.22634         0.019904      0.004456      0.015984
     -7.45709     -4.60842      3.88568        -0.002180      0.000110      0.005240
    -15.12323      1.06385      0.71535        -0.015163      0.022918      0.002422
     -9.31458      1.06442      0.73128         0.000303      0.010883     -0.000056
     -3.50592      1.06500      0.74721         0.019369      0.025734     -0.001164
     -9.27386      1.54518     -5.45838         0.003657     -0.017351     -0.003381
    -10.49723      6.78248      0.79298         0.005580      0.016037      0.002041
     -8.13192     -4.65363      0.66958        -0.008297      0.010870      0.005863
     -8.11139     -1.06614     -0.77907        -0.002746     -0.014213     -0.001168
     -2.30274     -1.06557     -0.76314         0.007814      0.007274     -0.002152
    -13.92005     -1.06672     -0.79500         0.000124     -0.013707     -0.003905
     -9.29405      4.65191     -0.71737         0.003177     -0.009239     -0.001562
     -6.92874     -6.78420     -0.84077         0.003258     -0.026553     -0.000401
     -8.15211     -1.54690      5.41059        -0.015243     -0.051286     -0.001514
     -8.78623     -1.11135     -3.99517        -0.022705     -0.040115     -0.005670
    -10.00960      4.12595      2.25618        -0.003238      0.000022     -0.001998
     -7.64429     -7.31016      2.13278        -0.001704     -0.007066     -0.003957
     -9.96888      4.60670     -3.93347        -0.004815      0.008664     -0.003108
    -14.63560     -1.59268      2.17855        -0.004336     -0.001192     -0.004229
     -8.82695     -1.59210      2.19448        -0.010155     -0.009140     -0.007205
    -12.12363     -0.10967      1.39776         0.002867      0.003586     -0.000610
     -6.31498     -0.10910      1.41369         0.007589      0.008154      0.001260
     -7.45691      6.08971     -4.71427         0.000246      0.026213     -0.002026
    -13.30629      5.60838      1.45946         0.017902      0.001362      0.010138
     -7.49763      5.60895      1.47539         0.007278      0.008682      0.005439
     -5.13232     -5.82715      1.35199         0.000818     -0.034941      0.000585
    -10.51794     -2.80396     -1.37040         0.001011      0.008027      0.003036
     -4.70929     -2.80339     -1.35447        -0.002091      0.018495      0.009058
    -12.88325      8.63214     -1.24700         0.011296      0.023929      0.008355
    -11.70059      2.91409     -1.30870         0.000179      0.006615      0.017204
     -5.89194      2.91466     -1.29277         0.006374      0.012159      0.012456
    -10.55866     -3.28472      4.81926        -0.005697     -0.028383      0.005818
     -9.61123     -3.56504     -3.61591         0.025039     -0.027522      0.046752
    -10.83460      1.67225      2.63545         0.005725     -0.007621      0.021569
     -5.02595      1.67283      2.65138        -0.004041     -0.006998      0.017672
    -10.79388      2.15301     -3.55421         0.020691     -0.026536     -0.021255
     -4.98523      2.15358     -3.53828        -0.004158     -0.006392      0.009159
     -9.65195     -4.04580      2.57375         0.011238     -0.005610     -0.002015
     -6.59137     -1.67397     -2.68324        -0.000310      0.005387     -0.014067
     -7.81474      3.56333      3.56812        -0.006469     -0.006227     -0.014740
    -12.40002     -1.67455     -2.69917        -0.012374      0.014533      0.007409
     -7.77402      4.04408     -2.62154        -0.007207     -0.004069     -0.016825
    -12.44074     -2.15530      3.49049        -0.013408      0.022128     -0.028338
     -6.63209     -2.15473      3.50642        -0.003323      0.008387     -0.008209
     -3.22219     -6.90043      0.30596         0.154701      0.395870     -0.028230
    -11.39039      4.55425      0.41366        -0.003676      0.001090     -0.012027
     -9.02508     -6.88186      0.29026         0.002900     -0.000821     -0.010792
     -4.39908     -1.16323      0.36789         0.002329     -0.021975     -0.007571
    -16.01639     -1.16438      0.33603         0.007076     -0.023347     -0.008733
    -10.20773     -1.16381      0.35196         0.012994      0.009279     -0.006320
     -6.03558     -4.55597     -0.46145         0.045985     -0.008981      0.016302
    -14.20954      6.87957     -0.35398        -0.088207     -0.033797      0.035516
     -8.40089      6.88014     -0.33805        -0.011464     -0.006326      0.012059
     -7.21823      1.16209     -0.39975        -0.013776     -0.002089      0.005504
     -1.40958      1.16266     -0.38382        -0.057340     -0.101788     -0.019950
    -13.02689      1.16151     -0.41568         0.006666      0.009712      0.007453
 -----------------------------------------------------------------------------------
    total drift:                                0.000280      0.000242     -0.000315
```

## Frequencies at the wave vectors that the supercell holds, in THz

(−0.333, 0.167, 0.500): 1.87 2.47 2.65 2.97 3.11 3.53 4.00 4.13 4.49 4.67 5.06 5.42 6.67 7.03 7.47 7.86 8.10 8.24 8.44 8.89 8.92 9.29 9.37 9.85 9.96 10.07 10.17 10.52 10.78 11.04 11.57 11.87 12.02 12.21 12.64 12.92 13.04 13.32 13.74 14.17 14.69 15.15 15.76 16.08 16.83 17.24 18.69 18.91

(0.333, 0.333, 0.000): 2.10 2.49 2.60 2.87 3.24 3.70 3.92 4.08 4.35 4.58 4.93 5.12 6.56 7.35 7.51 7.83 8.04 8.24 8.58 8.70 8.88 9.15 9.58 9.79 9.84 10.20 10.67 10.74 10.92 11.31 11.40 11.59 12.13 12.29 12.46 12.69 13.36 13.41 14.43 14.47 15.03 15.53 15.74 15.88 16.67 17.47 18.15 18.23

(0.000, 0.500, 0.500): 2.18 2.53 2.67 3.07 3.33 3.40 3.69 3.98 4.25 4.73 5.15 5.29 6.69 7.11 7.94 8.05 8.25 8.25 8.44 8.77 9.35 9.74 9.86 9.90 10.02 10.37 10.52 10.99 11.33 11.35 11.54 11.75 11.93 12.01 12.51 12.90 13.28 13.36 13.44 13.59 14.59 15.49 15.60 16.22 16.80 17.51 18.12 18.75

Further known sources of error: the PAW files or their frozen cores; the phonons' missing dipole–dipole term.
